# More states and competing phases in DFT: YbUCr2Se6

DFT here is VASP in r²SCAN+rVV10.

Cr, as DFT relaxed it:
Im-3m; a 2.824, b 2.824, c 2.824, α 90.0, β 90.0, γ 90.0
Cr 2a 0.000 0.000 0.000
Cr has 14 neighbours at 2.45–2.82 Å.

The relaxation of Cr on the coarser k-mesh, printed by the script:
step  energy/eV  volume/Å³  force/(eV/Å)  pressure/GPa  cycles
   1   -16.2276     11.287             0        -0.621       9
   2   -16.2278     11.257             0         0.146      12

VASP's OSZICAR for Cr, on the final 16×16×16 k-mesh:
       N       E                     dE             d eps       ncg     rms          rms(c)
DAV:   1    -0.162424466841E+02   -0.16242E+02   -0.31537E-01  8772   0.106E+01    0.700E-01
DAV:   2    -0.162424286336E+02    0.18051E-04   -0.32397E-03  9040   0.207E+00    0.369E-01
DAV:   3    -0.162428887395E+02   -0.46011E-03   -0.27313E-04  8452   0.210E-01    0.232E-01
DAV:   4    -0.162432753356E+02   -0.38660E-03   -0.45504E-04  9084   0.234E-01    0.216E-02
DAV:   5    -0.162432815802E+02   -0.62446E-05   -0.68917E-06  8748   0.333E-02    0.907E-03
DAV:   6    -0.162432870087E+02   -0.54285E-05   -0.24435E-06  8492   0.181E-02    0.107E-03
DAV:   7    -0.162432856754E+02    0.13333E-05   -0.11771E-08  4140   0.222E-03    0.260E-04
DAV:   8    -0.162432852856E+02    0.38978E-06   -0.67372E-09  4320   0.273E-03    0.654E-05
DAV:   9    -0.162432852902E+02   -0.46698E-08   -0.37863E-09  3804   0.124E-03
   1 F= -.16243285E+02 E0= -.16242032E+02  d E =-.250585E-02

Cr5Se8, as DFT relaxed it:
C2/m; a 11.583, b 7.217, c 8.455, α 90.0, β 132.2, γ 90.0
Cr 2a 0.000 0.000 0.000
Cr 4i 0.269 0.000 0.010
Cr 4h 0.000 0.730 0.500
Se 4i 0.976 0.000 0.676
Se 4i 0.953 0.500 0.667
Se 8j 0.788 0.758 0.830
Cr has 6 Se at 2.45–2.58 Å.

The relaxation of Cr5Se8 on the coarser k-mesh, printed by the script:
step   energy/eV  volume/Å³  force/(eV/Å)  pressure/GPa  cycles
   1  -206.10426    266.021        0.0789        -0.872      22
   2  -206.11862     260.73         0.091         0.159      14
   3  -206.12239    261.353        0.0402          0.17      11
   4  -206.12271    261.642        0.0132         0.101      11

VASP's OSZICAR for Cr5Se8, on the final 6×6×6 k-mesh:
       N       E                     dE             d eps       ncg     rms          rms(c)
DAV:   1     0.227138181435E+04    0.22714E+04   -0.55570E+04 26192   0.192E+03
DAV:   2     0.212748757305E+03   -0.20586E+04   -0.19785E+04 37280   0.117E+03
DAV:   3    -0.191735906979E+03   -0.40448E+03   -0.37976E+03 41918   0.608E+02
DAV:   4    -0.251528068567E+03   -0.59792E+02   -0.55694E+02 42296   0.286E+02
DAV:   5    -0.259175605515E+03   -0.76475E+01   -0.70107E+01 42008   0.935E+01
DAV:   6    -0.260749291790E+03   -0.15737E+01   -0.14099E+01 41584   0.244E+01    0.423E+01
DAV:   7    -0.202036211469E+03    0.58713E+02   -0.87607E+01 34624   0.140E+02    0.168E+01
DAV:   8    -0.205216189053E+03   -0.31800E+01   -0.18919E+01 40000   0.430E+01    0.156E+01
DAV:   9    -0.205814322953E+03   -0.59813E+00   -0.19950E+00 36698   0.267E+01    0.113E+01
DAV:  10    -0.205908978558E+03   -0.94656E-01   -0.17219E+00 40168   0.161E+01    0.466E+00
DAV:  11    -0.206123328363E+03   -0.21435E+00   -0.49155E-01 39824   0.112E+01    0.255E+00
DAV:  12    -0.206129616151E+03   -0.62878E-02   -0.10262E-01 37080   0.767E+00    0.137E+00
DAV:  13    -0.206130624132E+03   -0.10080E-02   -0.32454E-02 37504   0.304E+00    0.415E-01
DAV:  14    -0.206130159535E+03    0.46460E-03   -0.74909E-03 39704   0.982E-01    0.272E-01
DAV:  15    -0.206130237497E+03   -0.77962E-04   -0.25312E-03 39416   0.731E-01    0.943E-02
DAV:  16    -0.206130285804E+03   -0.48307E-04   -0.52271E-04 39376   0.322E-01    0.829E-02
DAV:  17    -0.206130220600E+03    0.65204E-04   -0.10441E-04 33824   0.244E-01    0.392E-02
DAV:  18    -0.206130226847E+03   -0.62462E-05   -0.32585E-05 25400   0.828E-02    0.178E-02
DAV:  19    -0.206130233540E+03   -0.66936E-05   -0.38620E-05 24496   0.491E-02    0.632E-03
DAV:  20    -0.206130232664E+03    0.87638E-06   -0.25157E-06 17248   0.379E-02
   1 F= -.20613023E+03 E0= -.20612114E+03  d E =-.181946E-01  mag=    14.0602

Further known sources of error: an incomplete relaxation.
